# The study of a defect for F2-1: K3AgSe2O6

Its self-consistent runs, the preliminary ones and those for corrections included. Energies and band edges depend on the cutoff and k-points, and different programs and functionals share no zero. A gap that is reported also takes in k-points off these meshes
| Program | Functional | Cutoff (eV) | Cell | Å³/atom | k-points | Energy (eV) | Band edges on its mesh (eV) | Pressure (GPa) | Largest force (eV/Å) |
| --- | --- | --- | --- | --- | --- | --- | --- | --- | --- |
| Our DFT code | r2scan+rvv10 | 500 | K9Ag3Se6O18 | 17.364 | 10 | −79773.88256 | 5.3920 8.6098 | −0.215 | 0.1625 |
| Our DFT code | r2scan+rvv10 | 500 | K9Ag3Se6O18 | 17.355 | 10 | −79773.88545 | 5.4033 8.6214 | 0.008 | 0.0041 |
| Our DFT code | r2scan+rvv10 | 500 | K9Ag3Se6O18 | 17.355 | 38 | −79773.88545 | 5.4054 8.6458 | 0.008 | 0.0041 |
| Our DFT code | r2scan (the frozen core as stored) | 500 | K9Ag3Se6O18 | 17.355 | 10 | −79798.75089 | 5.4186 8.6745 | 0.919 | 0.0793 |
| Our DFT code | r2scan (the frozen core as stored) | 500 | K9Ag3Se6O18 | 17.355 | 38 | −79798.75088 | 5.4206 8.6984 | 0.919 | 0.0793 |
| Our DFT code | r2scan (the frozen core as stored) | 500 | K9Ag3Se6O18 | 17.355 | 38 | −79798.75088 | 5.4206 8.6984 |  |  |
| Our DFT code | hse06 (the frozen core as stored) | 500 | K9Ag3Se6O18 | 17.355 | 5 | −79660.75501 | 4.6496 9.1010 |  |  |
| Our DFT code | r2scan (the frozen core as stored) | 500 | K9Ag3Se6O18 | 17.355 | 18 | −79798.75091 | 5.4186 8.6745 | 0.919 | 0.0793 |
| VASP | r2scan | 420 | K9Ag3Se6O18 | 17.355 | 18 | −359.36718 |  | 0.615 | 0.2655 |
| VASP | r2scan+rvv10 | 420 | K9Ag3Se6O18 | 17.355 | 18 | −351.76283 |  | −0.241 | 0.3347 |
| Our DFT code | r2scan | 500 | K9Ag3Se6O18 | 17.355 | 10 | −79798.72387 | 5.4219 8.6776 | 0.948 | 0.0687 |
| Our DFT code | r2scan | 500 | K9Ag3Se6O18 | 17.355 | 38 | −79798.72387 | 5.4240 8.7015 | 0.948 | 0.0687 |
| Our DFT code | r2scan | 500 | K9Ag3Se6O18 | 17.355 | 10 | −79798.72387 | 5.4219 8.6776 |  |  |
| VASP | r2scan+rvv10 | 420 | Ag1 | 17.278 | 104 | −21.03347 |  | −1.804 | 0.0000 |
| VASP | r2scan+rvv10 | 420 | K1 | 76.265 | 35 | −5.71510 |  | −0.081 | 0.0000 |
| VASP | r2scan+rvv10 | 420 | Se3 | 29.201 | 38 | −42.45748 |  | −0.683 | 0.0595 |
| Our DFT code | r2scan+rvv10 (spin) | 500 | Ag8Se4 | 20.184 | 16 | −82726.34736 | 12.5431 12.5680 | −2.023 | 0.0600 |
| Our DFT code | r2scan+rvv10 | 500 | Ag8Se4 | 19.613 | 18 | −82726.40066 | 13.0690 13.1214 | 0.034 | 0.0172 |
| Our DFT code | r2scan+rvv10 (spin) | 420 | Ag8Se4 | 19.613 | 36 | −82726.36260 | 13.0696 13.1229 | 0.031 | 0.0173 |
| Our DFT code | r2scan+rvv10 | 420 | Ag8Se4 | 19.613 | 36 | −82726.36260 | 13.0696 13.1229 | 0.031 | 0.0173 |
| Our DFT code | r2scan+rvv10 | 500 | Ag8Se4 | 19.613 | 81 | −82726.39840 | 13.0692 13.1228 | 0.032 | 0.0170 |
| Our DFT code | r2scan+rvv10 (spin) | 420 | Ag8Se4 | 19.613 | 36 | −82724.57159 |  | 0.817 | 0.1210 |
| Our DFT code | r2scan+rvv10 (spin) | 500 | K8Se4O16 | 17.061 | 10 | −43335.81818 | 2.9728 7.6237 | −1.214 | 0.2167 |
| Our DFT code | r2scan+rvv10 | 500 | K8Se4O16 | 16.378 | 8 | −43335.89554 | 3.3177 8.0966 | 0.007 | 0.0365 |
| Our DFT code | r2scan+rvv10 | 500 | K8Se4O16 | 16.378 | 24 | −43335.89564 | 3.3177 8.0966 | 0.007 | 0.0366 |
| Our DFT code | r2scan+rvv10 (spin) | 500 | Ag4Se8 | 23.094 | 6 | −74224.25589 |  | −1.387 | 0.1584 |
| Our DFT code | r2scan+rvv10 | 500 | Ag4Se8 | 22.632 | 8 | −74224.43475 |  | −0.015 | 0.0019 |
| Our DFT code | r2scan+rvv10 (spin) | 420 | Ag4Se8 | 22.632 | 15 | −74224.35583 |  | 0.017 | 0.0653 |
| Our DFT code | r2scan+rvv10 | 420 | Ag4Se8 | 22.632 | 15 | −74224.35583 |  | 0.015 | 0.0653 |
| Our DFT code | r2scan+rvv10 | 500 | Ag4Se8 | 22.632 | 35 | −74224.40350 |  | −0.004 | 0.0372 |
| Our DFT code | r2scan+rvv10 (spin) | 420 | Ag4Se8 | 22.632 | 15 | −74224.17969 |  | 0.233 | 0.0677 |
| Our DFT code | r2scan+rvv10 (spin) | 420 | Ag4Se8 | 22.632 | 46 | −74224.35583 |  | 0.015 | 0.0653 |
| Our DFT code | r2scan+rvv10 (spin) | 420 | Ag8Se16 | 22.632 | 14 | −148448.71165 |  | 0.017 | 0.0653 |
| Our DFT code | r2scan+rvv10 (spin) | 500 | K8Se16O36 | 17.199 | 7 | −120393.99513 | 3.8287 7.0925 | −1.255 | 0.2535 |
| Our DFT code | r2scan+rvv10 | 500 | K8Se16O36 | 16.231 | 5 | −120394.22739 | 4.4233 7.7375 | 0.033 | 0.0405 |
| Our DFT code | r2scan+rvv10 | 500 | K8Se16O36 | 16.231 | 20 | −120394.22738 | 4.4233 7.7375 | 0.034 | 0.0404 |
| Our DFT code | r2scan+rvv10 (spin) | 500 | K2Se1 | 37.683 | 10 | −8564.13877 | 2.5211 4.9672 | −0.330 | 0.0000 |
| Our DFT code | r2scan+rvv10 | 500 | K2Se1 | 37.445 | 8 | −8564.13965 | 2.5642 5.0224 | −0.220 | 0.0000 |
| Our DFT code | r2scan+rvv10 | 500 | K2Se1 | 37.445 | 20 | −8564.14003 | 2.5630 5.0223 | −0.220 | 0.0000 |
| Our DFT code | r2scan+rvv10 (spin) | 500 | K10Se6 | 31.461 | 8 | −48298.23556 | 4.3346 5.0272 | −0.554 | 0.3707 |
| Our DFT code | r2scan+rvv10 | 500 | K10Se6 | 30.703 | 8 | −48298.26409 | 4.5294 5.4420 | 0.030 | 0.0462 |
| Our DFT code | r2scan+rvv10 | 500 | K10Se6 | 30.703 | 15 | −48298.26443 | 4.5056 5.5251 | 0.030 | 0.0463 |
| Our DFT code | r2scan+rvv10 (spin) | 500 | K6Se6 | 34.690 | 9 | −42124.54109 | 3.8139 4.8406 | −0.452 | 0.0186 |
| Our DFT code | r2scan+rvv10 | 500 | K6Se6 | 33.791 | 9 | −42124.55612 | 4.0222 5.0251 | 0.007 | 0.0374 |
| Our DFT code | r2scan+rvv10 | 500 | K6Se6 | 33.791 | 20 | −42124.56443 | 4.0213 5.1735 | −0.001 | 0.0195 |
| Our DFT code | r2scan+rvv10 (spin) | 500 | K4Se2O6 | 18.960 | 14 | −20534.05189 | 3.6829 8.4823 | −0.993 | 0.0543 |
| Our DFT code | r2scan+rvv10 | 500 | K4Se2O6 | 18.372 | 8 | −20534.07514 | 3.8619 8.7183 | 0.001 | 0.0060 |
| Our DFT code | r2scan+rvv10 | 500 | K4Se2O6 | 18.372 | 36 | −20534.07511 | 3.9335 8.6769 | 0.001 | 0.0060 |
| Our DFT code | r2scan+rvv10 (spin) | 500 | K4Se6 | 31.485 | 12 | −39037.31024 | 4.7354 5.6589 | −0.900 | 0.0442 |
| Our DFT code | r2scan+rvv10 | 500 | K4Se6 | 29.835 | 12 | −39037.36133 | 5.1988 6.1517 | 0.048 | 0.0342 |
| Our DFT code | r2scan+rvv10 | 500 | K4Se6 | 29.835 | 32 | −39037.36485 | 5.1764 6.1277 | 0.046 | 0.0360 |
| Our DFT code | r2scan+rvv10 (spin) | 500 | K2Se5 | 29.229 | 16 | −30472.38885 | 5.8502 6.9543 | −0.632 | 0.0464 |
| Our DFT code | r2scan+rvv10 | 500 | K2Se5 | 28.383 | 13 | −30472.39027 | 6.1879 7.1429 | −0.031 | 0.0107 |
| Our DFT code | r2scan+rvv10 | 500 | K2Se5 | 28.383 | 16 | −30472.40691 | 6.1865 7.2600 | −0.065 | 0.0419 |
| Our DFT code | r2scan+rvv10 | 500 | K2Se5 | 28.383 | 60 | −30472.40716 | 6.1860 7.1254 | −0.067 | 0.0422 |
| Our DFT code | r2scan+rvv10 (spin) | 500 | Ag8Se4O12 | 14.611 | 15 | −89526.55739 | 9.1064 11.0843 | −1.803 | 0.1417 |
| Our DFT code | r2scan+rvv10 | 500 | Ag8Se4O12 | 14.061 | 10 | −89526.74072 | 9.8584 12.0386 | −0.006 | 0.0058 |
| Our DFT code | r2scan+rvv10 | 500 | Ag8Se4O12 | 14.061 | 42 | −89526.74019 | 9.8625 12.0386 | −0.006 | 0.0064 |

Its other runs
| Program | Run | Functional | Cutoff or basis | Atoms | k-mesh | Charge | Energy (eV) | Levels round the gap (eV) |
| --- | --- | --- | --- | --- | --- | --- | --- | --- |
| VASP | supercell | pbesol | 300 eV | 108 | one point |  | −540.80590 | 0.168 0.315 3.117 3.259 |
| VASP | supercell | pbesol | 300 eV | 107 | one point | -1 | −536.76602 | 0.293 0.358 3.141 3.301 |
| VASP | supercell | pbesol | 300 eV | 107 | one point | -1 | −536.74900 | 0.181 0.225 3.100 3.221 |
| VASP | supercell | pbesol | 300 eV | 107 | one point | +1 | −536.84677 | −0.245 −0.126 −0.086 2.892 |
| VASP | supercell | pbesol | 300 eV | 107 | one point | +1 | −536.82442 | −0.247 −0.144 −0.100 2.880 |
| VASP | supercell | pbesol | 300 eV | 107 | one point | +1 | −535.58200 | −0.162 −0.094 1.345 2.602 |
| VASP | supercell | pbesol | 300 eV | 107 | one point |  | −536.90250 | −0.052 −0.021 2.964 3.091; −0.084 0.034 0.079 2.988 |
| VASP | supercell | pbesol | 300 eV | 107 | one point |  | −536.89766 | −0.058 −0.014 2.964 3.081; −0.072 0.028 0.085 2.990 |
| VASP | supercell | pbesol | 300 eV | 107 | one point |  | −536.90257 | −0.053 −0.020 2.963 3.087; −0.084 0.036 0.078 2.987 |
| VASP | supercell | r2scan+rvv10 | 420 eV | 108 | one point |  | −1055.37116 | −0.252 −0.178 3.110 3.298 |
| VASP | supercell | r2scan+rvv10 | 420 eV | 107 | one point | -1 | −1033.58391 | −0.272 −0.218 3.110 3.283 |
| VASP | supercell | r2scan+rvv10 | 420 eV | 107 | one point | +1 | −1031.38302 | −0.553 −0.485 1.395 2.696 |
| VASP | supercell distorted for a carrier | pbesol | 300 eV | 107 | one point | -1 | −536.26433 | 0.286 1.119 3.060 3.294 |
| VASP | supercell distorted for a carrier | r2scan+rvv10 | 420 eV | 107 | one point | -1 | −1033.01197 | −0.066 0.870 3.084 3.376 |
| VASP | supercell | pbesol | 300 eV | 107 | one point | -1 | −536.75750 | 0.184 0.220 3.084 3.212 |
| VASP | supercell | pbesol | 300 eV | 108 | one point |  | −540.79899 | 0.166 0.300 3.102 3.245 |
